# Powder patterns and thermal motion: Al5Bi2Cl21, polymorph S458

DFT here is VASP in r²SCAN+rVV10.

The nominal charges in Al5Bi2Cl21 are Al +3, Bi +3 and Cl -1.

Conventional cell of polymorph S458 at 300 K, from DFT's static cell and the learned potential's expansion by zero-point and thermal motion together
| Space group | a (Å) | b | c | α (°) | β | γ |
| --- | --- | --- | --- | --- | --- | --- |
| P-1 | 10.579 | 12.865 | 13.171 | 62.8 | 66.2 | 89.5 |

Its highest X-ray peaks from 2θ = 3.1° to 70°, simulated for a wavelength of 1.5406 Å and lines 0.12° wide, each given by the reflection that adds the most at its top, and how far the learned potential's own cell would shift that
| h k l | d (Å) | 2θ (°) | Peak's height (highest = 100) | Shift in 2θ (°) |
| --- | --- | --- | --- | --- |
| 0 0 1 | 10.460 | 8.45 | 40 | 0.12 |
| 0 1 2 | 6.021 | 14.70 | 100 | 0.03 |
| 2 0 1 | 5.289 | 16.75 | 31 | 0.03 |
| 0 3 −1 | 3.061 | 29.15 | 32 | 0.35 |
| 3 3 4 | 2.627 | 34.11 | 34 | −0.07 |
| −3 3 1 | 2.608 | 34.36 | 34 | −0.19 |

Mean square displacements in S458 at 300 K, in the learned potential (Å²)
| Al | Cl | Bi |
| --- | --- | --- |
| 0.0186 | 0.0262 | 0.0268 |

Limits and warnings
Texture, absorption, anomalous scattering and diffuse scattering are left out.
With the force constants interpolated between the supercell's own wave vectors, S458 has imaginary modes down to 0.27i THz, which are left out of any sum that meets them. At q = (−1/5, 1/5, 0) in the conventional cell's reciprocal axes, interpolation gives 0.27i THz, and a supercell that holds that wave vector gives 0.29 THz. So that mode is an artefact of the interpolation.
In S458 42% of the rms force at 600 K isn't harmonic, so its values at that temperature and above are rough.
For Bi in S458 41% of the rms force isn't harmonic at 300 K, so that element's motion is rough from there.
No separate long-range electric term is added to the phonons, so the splitting of longitudinal from transverse optical modes is missing at Γ and rough near it.
